# Inelastic neutron scattering: CeV3SbF20, polymorph S131

The nominal charges in CeV3SbF20 are Ce +3, V +4, Sb +5 and F -1.

Inelastic neutron scattering of polymorph S131: peaks of a powder's coherent one-phonon spectrum at 20 K, from the learned potential's phonons, averaged over Q from 2 to 10 1/Å
A peak is a bin, 1.30 meV wide, that stands over three combined standard errors above the dip between it and any higher one. The search starts after the first bin that lies wholly above 0.1 THz, and at most the ten highest are listed.
| Energy (meV) | THz | S (fm² per meV and atom) | Standard error of S over ten batches of directions |
| --- | --- | --- | --- |
| 7.2 | 1.73 | 0.1722 | ±0.0022 |
| 12.4 | 2.99 | 0.1317 | ±0.0016 |
| 16.3 | 3.94 | 0.1213 | ±0.0013 |
| 21.5 | 5.20 | 0.1195 | ±0.0019 |
| 24.1 | 5.83 | 0.0829 | ±0.0008 |
| 28.0 | 6.78 | 0.0565 | ±0.0010 |
| 34.5 | 8.35 | 0.0460 | ±0.0007 |
| 37.1 | 8.98 | 0.0518 | ±0.0005 |
| 41.1 | 9.93 | 0.0507 | ±0.0010 |
| 45.0 | 10.87 | 0.0407 | ±0.0005 |

Limits and warnings
The bars cover the sampling alone. Incoherent scattering, absorption, scattering by several phonons and the modes' widths are left out, as is which Q and E an instrument can reach.
In S131 46% of the rms force at 600 K isn't harmonic, so its values at that temperature and above are rough.
No separate long-range electric term is added to the phonons, so the splitting of longitudinal from transverse optical modes is missing at Γ and rough near it.
The potential has no spins, and magnetic scattering is left out.

Wall time and hardware
The phonons, the pair distributions and the neutron spectra together, in the learned potential, for S131 (25 atoms in the cell): 37 s on one H100 and 20 CPU cores, both shared with up to five other calculations.
